# HSE06 under pressure for S10: K4TaNbVSbO12

Its self-consistent runs, the preliminary ones and those for corrections included. Energies and band edges depend on the cutoff and k-points, and different programs and functionals share no zero. A gap that is reported also takes in k-points off these meshes
| Program | Functional | Cutoff (eV) | Cell | Å³/atom | k-points | Energy (eV) | Band edges on its mesh (eV) | Pressure (GPa) | Largest force (eV/Å) |
| --- | --- | --- | --- | --- | --- | --- | --- | --- | --- |
| Our DFT code | r2scan+rvv10 | 500 | K12Ta3Nb3V3Sb3O36 | 12.349 | 42 | −110767.63574 | 8.1126 10.6685 | −0.183 | 0.0007 |
| Our DFT code | r2scan+rvv10 | 500 | K12Ta3Nb3V3Sb3O36 | 12.473 | 42 | −110767.55835 | 7.9659 10.5361 | −1.768 | 0.0013 |
| Our DFT code | r2scan+rvv10 | 500 | K12Ta3Nb3V3Sb3O36 | 12.473 | 42 | −110767.55860 | 7.9745 10.5401 | −1.764 | 0.0016 |
| Our DFT code | r2scan+rvv10 | 500 | K12Ta3Nb3V3Sb3O36 | 12.473 | 42 | −110767.53775 | 7.9838 10.4604 | −1.988 | 0.0013 |
| Our DFT code | r2scan+rvv10 | 500 | K12Ta3Nb3V3Sb3O36 | 12.349 | 42 | −110767.58586 | 8.1142 10.6677 | −0.179 | 0.0008 |
| Our DFT code | r2scan+rvv10 | 500 | K12Ta3Nb3V3Sb3O36 | 12.349 | 42 | −110767.58628 | 8.1144 10.6684 | −0.179 | 0.0003 |
| Our DFT code | r2scan+rvv10 | 500 | K12Ta3Nb3V3Sb3O36 | 12.349 | 42 | −110767.57489 | 8.1145 10.6573 | −0.120 | 0.0018 |
| Our DFT code | r2scan+rvv10 | 500 | K12Ta3Nb3V3Sb3O36 | 12.104 | 42 | −110767.49098 | 8.3956 10.9673 | 3.408 | 0.0004 |
| Our DFT code | r2scan+rvv10 | 500 | K12Ta3Nb3V3Sb3O36 | 12.598 | 42 | −110767.46465 | 7.8363 10.3772 | −3.409 | 0.0007 |
| Our DFT code | hse06 | 500 | K12Ta3Nb3V3Sb3O36 | 12.349 | 4 | −110589.21211 | 7.3475 11.0240 |  |  |
| Our DFT code | r2scan+rvv10 | 500 | K12Ta3Nb3V3Sb3O36 | 12.104 | 10 | −110767.48998 | 8.4118 10.9672 |  |  |
| Our DFT code | r2scan+rvv10 | 500 | K12Ta3Nb3V3Sb3O36 | 12.349 | 10 | −110767.63457 | 8.1281 10.6685 |  |  |
| Our DFT code | r2scan+rvv10 | 500 | K12Ta3Nb3V3Sb3O36 | 12.598 | 10 | −110767.46384 | 7.8512 10.3772 |  |  |
| Our DFT code | hse06 | 500 | K12Ta3Nb3V3Sb3O36 | 12.104 | 4 | −110589.01493 | 7.6265 11.3175 |  |  |
| Our DFT code | hse06 | 500 | K12Ta3Nb3V3Sb3O36 | 12.349 | 4 | −110589.21665 | 7.3476 11.0207 |  |  |
| Our DFT code | hse06 | 500 | K12Ta3Nb3V3Sb3O36 | 12.598 | 4 | −110589.11028 | 7.0986 10.7321 |  |  |
